# Ordering by a cluster expansion and Monte Carlo: KY6AgAuBr21

DFT here is VASP in r²SCAN+rVV10.

## The cells

The lattice of KY6AgAuBr21 (F1), in its primitive cell (Å, degrees and fractional coordinates), with the shared sites' fillings K 0.333, Ag 0.333, Au 0.333
P-1; a 11.044, b 12.164, c 15.638, α 81.9, β 83.6, γ 75.2
K/Ag/Au 0.882 0.463 0.355
K/Ag/Au 0.118 0.537 0.645
Y 0.225 0.868 0.640
Y 0.777 0.804 0.025
Y 0.348 0.761 0.402
Y 0.624 0.896 0.267
Br 0.782 0.350 0.280
Br 0.970 0.612 0.393
Br 0.999 0.036 0.281
Br 0.191 0.301 0.375
Br 0.745 0.582 0.079
Br 0.862 0.805 0.187
Br 0.360 0.877 0.779
Br 0.454 0.771 0.553
Br 0.654 0.790 0.881
Br 0.540 0.892 0.108
Br 0.262 0.086 0.585
Br 0.117 0.850 0.492
Br 0.377 0.978 0.333
Br 0.591 0.679 0.328
K/Ag/Au 0.928 0.731 0.775
K/Ag/Au 0.085 0.937 0.891
Y 0.223 0.196 0.975
Y 0.775 0.132 0.360
Y 0.376 0.104 0.733
Y 0.652 0.239 0.598
Br 0.809 0.699 0.625
Br 0.001 0.964 0.719
Br 0.030 0.388 0.607
Br 0.218 0.650 0.720
Br 0.738 0.914 0.415
Br 0.883 0.150 0.508
Br 0.346 0.210 0.119
Br 0.460 0.108 0.892
Br 0.640 0.123 0.221
Br 0.546 0.229 0.447
Br 0.255 0.418 0.921
Br 0.138 0.195 0.813
Br 0.409 0.321 0.672
Br 0.623 0.022 0.667
K/Ag/Au 0.915 0.063 0.109
K/Ag/Au 0.072 0.269 0.225
Y 0.206 0.518 0.316
Y 0.794 0.482 0.684
Y 0.360 0.436 0.069
Y 0.640 0.564 0.931
Br 0.802 0.019 0.963
Br 0.993 0.289 0.054
Br 0.007 0.711 0.946
Br 0.198 0.981 0.037
Br 0.772 0.258 0.740
Br 0.878 0.476 0.850
Br 0.325 0.539 0.460
Br 0.443 0.440 0.229
Br 0.675 0.461 0.540
Br 0.557 0.560 0.771
Br 0.228 0.742 0.260
Br 0.122 0.524 0.150
Br 0.393 0.649 0.998
Br 0.607 0.351 0.002
These earlier DFT states of the polymorph couldn't be matched to this lattice, so the fit and its Monte Carlo leave them out. Their energies from the lowest ordering on it, in meV per atom, are F1-SQS 11.42

The last line of VASP's OSZICAR on the fine mesh, in eV for the primitive cell
F1-1, 60 atoms: 1 F= -.10538445E+04 E0= -.10538445E+04  d E =-.105293E-24
O2, 60 atoms: 1 F= -.10537631E+04 E0= -.10537631E+04  d E =-.404599E-50
F1-3, 60 atoms: 1 F= -.10537337E+04 E0= -.10537337E+04  d E =-.963206E-69
F3-3, 60 atoms: 1 F= -.10536591E+04 E0= -.10536591E+04  d E =-.588225E-73
O5, 60 atoms: 1 F= -.10535076E+04 E0= -.10535076E+04  d E =-.917361E-25
F1-7, 60 atoms: 1 F= -.10534821E+04 E0= -.10534821E+04  d E =-.913772E-39
O7, 60 atoms: 1 F= -.10534782E+04 E0= -.10534782E+04  d E =-.192694E-20
O8, 60 atoms: 1 F= -.10534558E+04 E0= -.10534558E+04  d E =-.270053E-26
F1-11, 60 atoms: 1 F= -.10534539E+04 E0= -.10534539E+04  d E =-.822118E-33
O10, 60 atoms: 1 F= -.10534445E+04 E0= -.10534445E+04  d E =-.604135E-16
O11, 60 atoms: 1 F= -.10533741E+04 E0= -.10533741E+04  d E =-.222554E-16
O12, 60 atoms: 1 F= -.10533391E+04 E0= -.10533391E+04  d E =-.643379E-94
O13, 60 atoms: 1 F= -.10533022E+04 E0= -.10533022E+04  d E =-.515954E-33
O14, 60 atoms: 1 F= -.10532964E+04 E0= -.10532964E+04  d E =-.211501E-13
O15, 60 atoms: 1 F= -.10532831E+04 E0= -.10532831E+04  d E =-.574983E-15

Orderings in DFT, in meV per atom from the lowest. Those without an earlier name are named O with their rank
| Ordering | Atoms | Space group | Volume (Å³/atom) | Gap in r²SCAN+rVV10 (eV) | DFT | Predicted with it left out |
| --- | --- | --- | --- | --- | --- | --- |
| F1-1 | 60 | P-1 | 33.45 | 3.295 | 0.00 | −0.38 |
| O2 | 60 | P1 | 33.42 | 3.329 | 1.36 | 1.54 |
| F1-3 | 60 | P1 | 33.41 | 3.361 | 1.85 | 2.50 |
| F3-3 | 60 | P1 | 33.34 | 3.307 | 3.09 | 2.57 |
| O5 | 60 | P1 | 33.50 | 3.026 | 5.62 | 5.34 |
| F1-7 | 60 | P1 | 33.61 | 3.097 | 6.04 | 6.48 |
| O7 | 60 | P1 | 33.57 | 3.006 | 6.11 | 5.74 |
| O8 | 60 | P1 | 33.57 | 3.061 | 6.48 | 7.03 |
| F1-11 | 60 | P1 | 33.69 | 3.197 | 6.51 | 6.54 |
| O10 | 60 | P1 | 33.73 | 3.047 | 6.67 | 6.44 |
| O11 | 60 | P1 | 33.62 | 3.208 | 7.84 | 8.15 |
| O12 | 60 | P1 | 33.56 | 3.073 | 8.42 | 8.55 |
| O13 | 60 | P1 | 33.78 | 3.185 | 9.04 | 8.07 |
| O14 | 60 | P1 | 33.52 | 3.086 | 9.14 | 9.41 |
| O15 | 60 | P1 | 33.56 | 3.076 | 9.36 | 9.30 |

## The lowest new orderings as DFT relaxed them

O2: a 10.996, b 12.174, c 15.673, α 81.7, β 83.5, γ 75.7
Au 0.888 0.464 0.334
Au 0.114 0.524 0.655
Y 0.228 0.869 0.640
Y 0.779 0.807 0.025
Y 0.347 0.754 0.405
Y 0.629 0.894 0.271
Br 0.773 0.353 0.272
Br 0.969 0.603 0.393
Br 0.022 0.065 0.287
Br 0.196 0.288 0.363
Br 0.752 0.582 0.078
Br 0.869 0.812 0.186
Br 0.345 0.876 0.789
Br 0.455 0.763 0.557
Br 0.647 0.792 0.885
Br 0.541 0.894 0.112
Br 0.277 0.083 0.582
Br 0.116 0.846 0.495
Br 0.384 0.973 0.341
Br 0.594 0.676 0.330
K 0.905 0.757 0.767
Ag 0.058 0.941 0.892
Y 0.220 0.194 0.975
Y 0.786 0.131 0.366
Y 0.372 0.101 0.737
Y 0.653 0.236 0.602
Br 0.801 0.696 0.610
Br 0.005 0.977 0.722
Br 0.032 0.384 0.599
Br 0.204 0.648 0.724
Br 0.753 0.909 0.414
Br 0.888 0.152 0.514
Br 0.338 0.205 0.124
Br 0.460 0.107 0.895
Br 0.648 0.122 0.224
Br 0.551 0.221 0.450
Br 0.260 0.415 0.919
Br 0.133 0.200 0.813
Br 0.408 0.319 0.674
Br 0.622 0.018 0.672
K 0.912 0.070 0.107
Ag 0.056 0.293 0.231
Y 0.206 0.509 0.315
Y 0.796 0.484 0.680
Y 0.361 0.430 0.070
Y 0.642 0.560 0.931
Br 0.797 0.020 0.947
Br 0.997 0.298 0.060
Br 0.018 0.723 0.953
Br 0.187 0.975 0.020
Br 0.768 0.259 0.744
Br 0.883 0.489 0.844
Br 0.324 0.530 0.460
Br 0.446 0.442 0.228
Br 0.672 0.458 0.539
Br 0.556 0.557 0.772
Br 0.228 0.740 0.262
Br 0.121 0.522 0.149
Br 0.396 0.645 0.001
Br 0.611 0.345 0.003
Energy 1.36 meV per atom.

O5: a 11.078, b 12.183, c 15.613, α 81.7, β 83.4, γ 75.3
Ag 0.928 0.417 0.371
Au 0.113 0.543 0.672
Y 0.220 0.875 0.631
Y 0.768 0.804 0.016
Y 0.358 0.758 0.398
Y 0.636 0.895 0.267
Br 0.779 0.358 0.280
Br 0.966 0.615 0.391
Br 0.012 0.057 0.281
Br 0.179 0.300 0.365
Br 0.735 0.585 0.083
Br 0.871 0.819 0.171
Br 0.361 0.881 0.771
Br 0.458 0.775 0.550
Br 0.635 0.788 0.881
Br 0.541 0.899 0.107
Br 0.259 0.096 0.583
Br 0.123 0.849 0.482
Br 0.389 0.976 0.333
Br 0.603 0.677 0.324
Au 0.915 0.699 0.771
K 0.108 0.897 0.892
Y 0.223 0.192 0.980
Y 0.780 0.139 0.361
Y 0.371 0.111 0.731
Y 0.652 0.249 0.599
Br 0.809 0.715 0.638
Br 0.990 0.947 0.709
Br 0.039 0.401 0.611
Br 0.235 0.654 0.726
Br 0.749 0.915 0.413
Br 0.886 0.162 0.509
Br 0.335 0.209 0.130
Br 0.457 0.105 0.893
Br 0.641 0.126 0.222
Br 0.547 0.233 0.448
Br 0.260 0.412 0.919
Br 0.131 0.181 0.821
Br 0.408 0.329 0.675
Br 0.619 0.031 0.666
K 0.891 0.092 0.097
Ag 0.061 0.270 0.229
Y 0.200 0.525 0.318
Y 0.802 0.487 0.692
Y 0.350 0.434 0.074
Y 0.632 0.559 0.935
Br 0.811 0.005 0.938
Br 0.999 0.307 0.061
Br 0.987 0.684 0.921
Br 0.187 0.985 0.052
Br 0.777 0.258 0.739
Br 0.868 0.448 0.864
Br 0.328 0.537 0.459
Br 0.439 0.441 0.231
Br 0.690 0.470 0.542
Br 0.558 0.558 0.771
Br 0.237 0.745 0.255
Br 0.112 0.529 0.153
Br 0.383 0.648 1.000
Br 0.598 0.345 0.008
Energy 5.62 meV per atom.

## Every temperature

Canonical Monte Carlo (mchammer), cooling 16 boxes of 6×6×6 cells with 1296 shared sites, for about 133 kept sweeps at each temperature. Energies are from the lowest ordering in DFT, and ± is the standard error over the boxes. Vibrations are left out. The random limit has 9.22 meV per atom (its height over that ordering's fitted energy varies by ± 0.38 over refits), and an entropy of 0.1099 k per atom, from which the rest is integrated. Its error grows on cooling, and can take it below zero
| T (K) | Energy (meV/atom) | Heat capacity (k per shared site) | Entropy (k/atom) | Free energy (meV/atom) |
| --- | --- | --- | --- | --- |
| 40000 | 9.12 ± 0.00 | 0.001 ± 0.000 | 0.1098 | −369.51 |
| 16000 | 8.82 ± 0.01 | 0.004 ± 0.000 | 0.1097 | −142.42 |
| 9000 | 8.46 ± 0.01 | 0.011 ± 0.000 | 0.1093 | −76.33 |
| 6000 | 8.00 ± 0.01 | 0.025 ± 0.001 | 0.1086 | −48.15 |
| 4000 | 7.34 ± 0.01 | 0.053 ± 0.002 | 0.1070 | −29.54 |
| 3000 | 6.70 ± 0.01 | 0.093 ± 0.004 | 0.1048 | −20.40 |
| 2400 | 6.08 ± 0.01 | 0.143 ± 0.004 | 0.1021 | −15.04 |
| 2000 | 5.54 ± 0.01 | 0.192 ± 0.010 | 0.0993 | −11.57 |
| 1700 | 4.97 ± 0.01 | 0.221 ± 0.010 | 0.0957 | −9.04 |
| 1450 | 4.41 ± 0.01 | 0.289 ± 0.010 | 0.0915 | −7.03 |
| 1200 | 3.73 ± 0.01 | 0.356 ± 0.017 | 0.0855 | −5.11 |
| 1050 | 3.26 ± 0.01 | 0.335 ± 0.021 | 0.0806 | −4.04 |
| 900 | 2.72 ± 0.01 | 0.399 ± 0.024 | 0.0742 | −3.03 |
| 780 | 2.26 ± 0.01 | 0.434 ± 0.020 | 0.0678 | −2.30 |
| 680 | 1.86 ± 0.01 | 0.449 ± 0.022 | 0.0613 | −1.74 |
| 666 | 1.80 ± 0.01 | 0.468 ± 0.026 | 0.0604 | −1.66 |
| 641 | 1.69 ± 0.01 | 0.484 ± 0.020 | 0.0585 | −1.54 |
| 615 | 1.59 ± 0.00 | 0.501 ± 0.016 | 0.0565 | −1.41 |
| 600 | 1.53 ± 0.00 | 0.480 ± 0.017 | 0.0554 | −1.33 |
| 564 | 1.37 ± 0.00 | 0.478 ± 0.031 | 0.0522 | −1.17 |
| 538 | 1.26 ± 0.00 | 0.444 ± 0.016 | 0.0498 | −1.05 |
| 520 | 1.18 ± 0.00 | 0.507 ± 0.020 | 0.0482 | −0.98 |
| 487 | 1.03 ± 0.00 | 0.494 ± 0.020 | 0.0447 | −0.85 |
| 461 | 0.92 ± 0.00 | 0.462 ± 0.021 | 0.0421 | −0.75 |
| 450 | 0.88 ± 0.00 | 0.497 ± 0.024 | 0.0410 | −0.71 |
| 436 | 0.81 ± 0.00 | 0.483 ± 0.022 | 0.0392 | −0.66 |
| 410 | 0.70 ± 0.00 | 0.419 ± 0.021 | 0.0360 | −0.58 |
| 390 | 0.62 ± 0.00 | 0.422 ± 0.025 | 0.0337 | −0.52 |
| 340 | 0.42 ± 0.01 | 0.423 ± 0.041 | 0.0274 | −0.38 |
| 300 | 0.27 ± 0.01 | 0.363 ± 0.027 | 0.0221 | −0.30 |
| 260 | 0.15 ± 0.01 | 0.266 ± 0.024 | 0.0168 | −0.23 |
| 225 | 0.06 ± 0.01 | 0.212 ± 0.020 | 0.0127 | −0.18 |
| 195 | −0.01 ± 0.01 | 0.168 ± 0.015 | 0.0084 | −0.16 |
| 170 | −0.07 ± 0.00 | 0.119 ± 0.018 | 0.0050 | −0.14 |
| 145 | −0.10 ± 0.00 | 0.056 ± 0.013 | 0.0030 | −0.13 |
| 125 | −0.12 ± 0.00 | 0.035 ± 0.007 | 0.0013 | −0.13 |
| 105 | −0.12 ± 0.00 | 0.013 ± 0.005 | 0.0004 | −0.13 |
| 90 | −0.13 ± 0.00 | 0.012 ± 0.005 | −0.0003 | −0.13 |
| 75 | −0.13 ± 0.00 | 0.003 ± 0.003 | −0.0008 | −0.13 |
| 62 | −0.13 ± 0.00 | 0.000 ± 0.000 | −0.0009 | −0.13 |
| 50 | −0.13 ± 0.00 | 0.000 ± 0.000 | −0.0009 | −0.13 |
| 40 | −0.13 ± 0.00 | 0.000 ± 0.000 | −0.0009 | −0.13 |

Order of K/Ag/Au in those boxes. α is the Warren–Cowley parameter of a shell, with its number of neighbours: negative where unlike neighbours are commoner than by chance. The strongest wave's share of the occupations' variance, and the correlation beyond a quarter of the box along each axis (a root mean square), are near 0 without long-range order. Both leave out the order that comes from each element's preference for kinds of site, which the next table has, so they are also 0 in a crystal that is fully ordered in that way
| T (K) | α at 3.45 Å (0.667) | α at 4.01 Å (0.333) | α at 4.09 Å (0.667) | α at 5.76 Å (0.333) | α at 6.53 Å (0.667) | Strongest wave | Far along a | Far along b | Far along c |
| --- | --- | --- | --- | --- | --- | --- | --- | --- | --- |
| 40000 | 0.002 | 0.007 | 0.000 | 0.003 | 0.003 | 0.017 | 0.02 | 0.02 | 0.02 |
| 16000 | 0.006 | 0.014 | 0.004 | 0.017 | −0.001 | 0.017 | 0.02 | 0.02 | 0.02 |
| 9000 | 0.013 | 0.021 | 0.009 | 0.029 | −0.002 | 0.017 | 0.02 | 0.02 | 0.02 |
| 6000 | 0.014 | 0.032 | 0.020 | 0.060 | −0.010 | 0.017 | 0.02 | 0.02 | 0.02 |
| 4000 | 0.018 | 0.057 | 0.022 | 0.102 | −0.016 | 0.017 | 0.02 | 0.02 | 0.02 |
| 3000 | 0.014 | 0.083 | 0.028 | 0.156 | −0.044 | 0.017 | 0.02 | 0.02 | 0.02 |
| 2400 | 0.005 | 0.102 | 0.040 | 0.222 | −0.073 | 0.017 | 0.02 | 0.02 | 0.02 |
| 2000 | −0.008 | 0.129 | 0.045 | 0.276 | −0.098 | 0.017 | 0.02 | 0.02 | 0.02 |
| 1700 | −0.030 | 0.161 | 0.048 | 0.345 | −0.139 | 0.016 | 0.02 | 0.02 | 0.02 |
| 1450 | −0.058 | 0.192 | 0.057 | 0.421 | −0.178 | 0.016 | 0.02 | 0.02 | 0.02 |
| 1200 | −0.103 | 0.239 | 0.057 | 0.517 | −0.238 | 0.015 | 0.02 | 0.02 | 0.02 |
| 1050 | −0.144 | 0.276 | 0.055 | 0.591 | −0.279 | 0.014 | 0.02 | 0.02 | 0.02 |
| 900 | −0.197 | 0.312 | 0.045 | 0.673 | −0.330 | 0.014 | 0.02 | 0.02 | 0.02 |
| 780 | −0.255 | 0.352 | 0.039 | 0.753 | −0.370 | 0.013 | 0.02 | 0.02 | 0.02 |
| 680 | −0.307 | 0.396 | 0.015 | 0.816 | −0.405 | 0.012 | 0.02 | 0.02 | 0.02 |
| 666 | −0.315 | 0.403 | 0.014 | 0.823 | −0.409 | 0.012 | 0.02 | 0.02 | 0.02 |
| 641 | −0.330 | 0.418 | 0.005 | 0.842 | −0.418 | 0.012 | 0.02 | 0.02 | 0.02 |
| 615 | −0.345 | 0.433 | −0.003 | 0.859 | −0.426 | 0.011 | 0.02 | 0.02 | 0.02 |
| 600 | −0.352 | 0.442 | −0.010 | 0.866 | −0.429 | 0.011 | 0.02 | 0.01 | 0.01 |
| 564 | −0.374 | 0.465 | −0.024 | 0.890 | −0.441 | 0.011 | 0.01 | 0.01 | 0.01 |
| 538 | −0.390 | 0.485 | −0.038 | 0.905 | −0.448 | 0.010 | 0.01 | 0.01 | 0.01 |
| 520 | −0.400 | 0.501 | −0.048 | 0.915 | −0.453 | 0.010 | 0.01 | 0.01 | 0.01 |
| 487 | −0.421 | 0.529 | −0.070 | 0.934 | −0.463 | 0.009 | 0.01 | 0.01 | 0.01 |
| 461 | −0.433 | 0.554 | −0.091 | 0.946 | −0.469 | 0.009 | 0.01 | 0.01 | 0.01 |
| 450 | −0.437 | 0.565 | −0.098 | 0.951 | −0.471 | 0.009 | 0.01 | 0.01 | 0.01 |
| 436 | −0.446 | 0.581 | −0.114 | 0.957 | −0.475 | 0.008 | 0.01 | 0.01 | 0.01 |
| 410 | −0.459 | 0.610 | −0.140 | 0.970 | −0.480 | 0.008 | 0.01 | 0.01 | 0.01 |
| 390 | −0.466 | 0.637 | −0.163 | 0.975 | −0.484 | 0.007 | 0.01 | 0.01 | 0.01 |
| 340 | −0.483 | 0.706 | −0.223 | 0.988 | −0.492 | 0.006 | 0.01 | 0.01 | 0.01 |
| 300 | −0.490 | 0.772 | −0.285 | 0.993 | −0.495 | 0.004 | 0.01 | 0.01 | 0.01 |
| 260 | −0.494 | 0.836 | −0.346 | 0.996 | −0.497 | 0.003 | 0.00 | 0.00 | 0.00 |
| 225 | −0.495 | 0.886 | −0.392 | 0.997 | −0.497 | 0.002 | 0.00 | 0.00 | 0.00 |
| 195 | −0.497 | 0.929 | −0.433 | 0.998 | −0.498 | 0.001 | 0.00 | 0.00 | 0.00 |
| 170 | −0.498 | 0.960 | −0.462 | 0.998 | −0.499 | 0.001 | 0.00 | 0.00 | 0.00 |
| 145 | −0.499 | 0.976 | −0.477 | 0.999 | −0.500 | 0.000 | 0.00 | 0.00 | 0.00 |
| 125 | −0.499 | 0.989 | −0.490 | 0.999 | −0.500 | 0.000 | 0.00 | 0.00 | 0.00 |
| 105 | −0.500 | 0.994 | −0.495 | 1.000 | −0.500 | 0.000 | 0.00 | 0.00 | 0.00 |
| 90 | −0.500 | 0.996 | −0.497 | 1.000 | −0.500 | 0.000 | 0.00 | 0.00 | 0.00 |
| 75 | −0.500 | 0.999 | −0.499 | 1.000 | −0.500 | 0.000 | 0.00 | 0.00 | 0.00 |
| 62 | −0.500 | 1.000 | −0.500 | 1.000 | −0.500 | 0.000 | 0.00 | 0.00 | 0.00 |
| 50 | −0.500 | 1.000 | −0.500 | 1.000 | −0.500 | 0.000 | 0.00 | 0.00 | 0.00 |
| 40 | −0.500 | 1.000 | −0.500 | 1.000 | −0.500 | 0.000 | 0.00 | 0.00 | 0.00 |

The three sizes side by side, as 4×4×2 / 6×6×4 / 6×6×6 cells, with about 2667 / 265 / 133 kept sweeps at each temperature. A larger box whose energy stays above a smaller one's may have fallen out of equilibrium, and its entropy is then too high
| T (K) | Energy (meV/atom) | Heat capacity (k per shared site) | Strongest wave of K/Ag/Au |
| --- | --- | --- | --- |
| 40000 | 9.13 / 9.13 / 9.12 | 0.00 / 0.00 / 0.00 | 0.10 / 0.03 / 0.02 |
| 16000 | 8.85 / 8.83 / 8.82 | 0.00 / 0.00 / 0.00 | 0.10 / 0.03 / 0.02 |
| 9000 | 8.45 / 8.43 / 8.46 | 0.01 / 0.01 / 0.01 | 0.09 / 0.03 / 0.02 |
| 6000 | 8.01 / 8.01 / 8.00 | 0.03 / 0.03 / 0.03 | 0.09 / 0.03 / 0.02 |
| 4000 | 7.35 / 7.34 / 7.34 | 0.06 / 0.06 / 0.05 | 0.09 / 0.02 / 0.02 |
| 3000 | 6.70 / 6.71 / 6.70 | 0.10 / 0.09 / 0.09 | 0.09 / 0.02 / 0.02 |
| 2400 | 6.08 / 6.09 / 6.08 | 0.14 / 0.14 / 0.14 | 0.09 / 0.02 / 0.02 |
| 2000 | 5.49 / 5.51 / 5.54 | 0.18 / 0.20 / 0.19 | 0.09 / 0.02 / 0.02 |
| 1700 | 4.96 / 4.96 / 4.97 | 0.24 / 0.24 / 0.22 | 0.09 / 0.02 / 0.02 |
| 1450 | 4.38 / 4.40 / 4.41 | 0.29 / 0.30 / 0.29 | 0.08 / 0.02 / 0.02 |
| 1200 | 3.70 / 3.72 / 3.73 | 0.35 / 0.35 / 0.36 | 0.08 / 0.02 / 0.02 |
| 1050 | 3.22 / 3.24 / 3.26 | 0.40 / 0.36 / 0.34 | 0.08 / 0.02 / 0.01 |
| 900 | 2.69 / 2.72 / 2.72 | 0.44 / 0.40 / 0.40 | 0.07 / 0.02 / 0.01 |
| 780 | 2.23 / 2.26 / 2.26 | 0.46 / 0.44 / 0.43 | 0.07 / 0.02 / 0.01 |
| 680 | 1.81 / 1.86 / 1.86 | 0.49 / 0.46 / 0.45 | 0.06 / 0.02 / 0.01 |
| 666 | 1.76 / 1.79 / 1.80 | 0.48 / 0.46 / 0.47 | 0.06 / 0.02 / 0.01 |
| 641 | 1.65 / 1.69 / 1.69 | 0.50 / 0.48 / 0.48 | 0.06 / 0.02 / 0.01 |
| 615 | 1.55 / 1.59 / 1.59 | 0.48 / 0.50 / 0.50 | 0.06 / 0.02 / 0.01 |
| 600 | 1.48 / 1.52 / 1.53 | 0.50 / 0.49 / 0.48 | 0.06 / 0.02 / 0.01 |
| 564 | 1.33 / 1.36 / 1.37 | 0.49 / 0.49 / 0.48 | 0.05 / 0.02 / 0.01 |
| 538 | 1.21 / 1.25 / 1.26 | 0.52 / 0.51 / 0.44 | 0.05 / 0.01 / 0.01 |
| 520 | 1.13 / 1.17 / 1.18 | 0.48 / 0.47 / 0.51 | 0.05 / 0.01 / 0.01 |
| 487 | 1.00 / 1.02 / 1.03 | 0.53 / 0.47 / 0.49 | 0.05 / 0.01 / 0.01 |
| 461 | 0.89 / 0.92 / 0.92 | 0.50 / 0.49 / 0.46 | 0.04 / 0.01 / 0.01 |
| 450 | 0.83 / 0.87 / 0.88 | 0.52 / 0.51 / 0.50 | 0.04 / 0.01 / 0.01 |
| 436 | 0.76 / 0.82 / 0.81 | 0.53 / 0.44 / 0.48 | 0.04 / 0.01 / 0.01 |
| 410 | 0.65 / 0.70 / 0.70 | 0.52 / 0.47 / 0.42 | 0.04 / 0.01 / 0.01 |
| 390 | 0.55 / 0.60 / 0.62 | 0.49 / 0.49 / 0.42 | 0.03 / 0.01 / 0.01 |
| 340 | 0.36 / 0.41 / 0.42 | 0.41 / 0.39 / 0.42 | 0.03 / 0.01 / 0.01 |
| 300 | 0.24 / 0.27 / 0.27 | 0.38 / 0.34 / 0.36 | 0.02 / 0.01 / 0.00 |
| 260 | 0.12 / 0.15 / 0.15 | 0.32 / 0.36 / 0.27 | 0.01 / 0.00 / 0.00 |
| 225 | 0.01 / 0.04 / 0.06 | 0.29 / 0.21 / 0.21 | 0.01 / 0.00 / 0.00 |
| 195 | −0.05 / −0.03 / −0.01 | 0.24 / 0.21 / 0.17 | 0.00 / 0.00 / 0.00 |
| 170 | −0.09 / −0.08 / −0.07 | 0.18 / 0.13 / 0.12 | 0.00 / 0.00 / 0.00 |
| 145 | −0.13 / −0.11 / −0.10 | 0.07 / 0.04 / 0.06 | 0.00 / 0.00 / 0.00 |
| 125 | −0.13 / −0.12 / −0.12 | 0.02 / 0.03 / 0.03 | 0.00 / 0.00 / 0.00 |
| 105 | −0.13 / −0.13 / −0.12 | 0.01 / 0.00 / 0.01 | 0.00 / 0.00 / 0.00 |
| 90 | −0.13 / −0.13 / −0.13 | 0.00 / 0.00 / 0.01 | 0.00 / 0.00 / 0.00 |
| 75 | −0.13 / −0.13 / −0.13 | 0.00 / 0.00 / 0.00 | 0.00 / 0.00 / 0.00 |
| 62 | −0.13 / −0.13 / −0.13 | 0.00 / 0.00 / 0.00 | 0.00 / 0.00 / 0.00 |
| 50 | −0.13 / −0.13 / −0.13 | 0.00 / 0.00 / 0.00 | 0.00 / 0.00 / 0.00 |
| 40 | −0.13 / −0.13 / −0.13 | 0.00 / 0.00 / 0.00 | 0.00 / 0.00 / 0.00 |
